# Phonons of Cr3AgO8 in DFT: CeCr2AgO8

Calculated with VASP (r²SCAN+rVV10) and phonopy.

## The displacements

| Run | Atom | Displacement (Å) | Energy above the undisplaced cell (meV) | Restoring force over displacement (eV/Å²) | Electronic steps |
| --- | --- | --- | --- | --- | --- |
| 1 | O 1 | −0.0137 0.0092 −0.0113 | 5.89 | 30.503 | 29 |
| 2 | O 1 | −0.0140 −0.0090 0.0111 | 1.06 | 6.124 | 29 |
| 3 | O 17 | −0.0137 0.0092 −0.0113 | 1.40 | 7.721 | 27 |
| 4 | O 17 | −0.0140 −0.0090 0.0111 | 6.28 | 32.662 | 29 |
| 5 | O 33 | 0.0000 0.0200 0.0000 | 4.51 | 23.119 | 28 |
| 6 | O 33 | −0.0137 0.0092 −0.0113 | 0.84 | 5.003 | 27 |
| 7 | O 33 | −0.0140 −0.0090 0.0111 | 3.48 | 18.611 | 28 |
| 8 | Cr 65 | −0.0137 0.0092 −0.0113 | 3.68 | 19.267 | 29 |
| 9 | Cr 65 | −0.0140 −0.0090 0.0111 | 3.76 | 19.772 | 28 |
| 10 | Cr 73 | −0.0137 0.0092 −0.0113 | 11.64 | 60.395 | 28 |
| 11 | Cr 73 | −0.0140 −0.0090 0.0111 | 10.90 | 56.497 | 28 |
| 12 | Ag 89 | −0.0137 0.0092 −0.0113 | 0.94 | 5.671 | 29 |
| 13 | Ag 89 | −0.0140 −0.0090 0.0111 | 0.79 | 4.953 | 29 |
| 14 | O 1 | 0.0137 −0.0092 0.0113 | 5.51 | 28.480 | 28 |
| 15 | O 1 | 0.0140 0.0090 −0.0111 | 0.99 | 6.009 | 29 |
| 16 | O 17 | 0.0137 −0.0092 0.0113 | 1.33 | 7.814 | 29 |
| 17 | O 17 | 0.0140 0.0090 −0.0111 | 5.92 | 30.255 | 28 |
| 18 | O 33 | 0.0000 −0.0200 0.0000 | 4.64 | 24.482 | 28 |
| 19 | O 33 | 0.0137 −0.0092 0.0113 | 0.78 | 5.004 | 29 |
| 20 | O 33 | 0.0140 0.0090 −0.0111 | 3.43 | 17.793 | 29 |
| 21 | Cr 73 | 0.0137 −0.0092 0.0113 | 12.02 | 59.675 | 29 |
| 22 | Cr 73 | 0.0140 0.0090 −0.0111 | 10.91 | 54.585 | 29 |
| 23 | Cr 65 | 0.0137 −0.0092 0.0113 | 3.68 | 19.270 | 29 |
| 24 | Cr 65 | 0.0140 0.0090 −0.0111 | 3.76 | 19.774 | 28 |
| 25 | Ag 89 | 0.0137 −0.0092 0.0113 | 0.94 | 5.675 | 29 |
| 26 | Ag 89 | 0.0140 0.0090 −0.0111 | 0.79 | 4.950 | 29 |

## The run that the report quotes

```
DAV:  23    -0.108543435224E+04   -0.83091E-04   -0.74487E-04 24848   0.773E-02    0.355E-02
DAV:  24    -0.108543438717E+04   -0.34935E-04   -0.34522E-04 18832   0.487E-02    0.131E-02
DAV:  25    -0.108543440607E+04   -0.18898E-04   -0.17140E-04 18584   0.370E-02    0.569E-03
DAV:  26    -0.108543441704E+04   -0.10972E-04   -0.79532E-05 15792   0.291E-02    0.751E-03
DAV:  27    -0.108543442268E+04   -0.56354E-05   -0.39294E-05 15336   0.215E-02    0.456E-03
DAV:  28    -0.108543442566E+04   -0.29893E-05   -0.19886E-05 14960   0.162E-02    0.309E-03
DAV:  29    -0.108543442728E+04   -0.16165E-05   -0.97765E-06 14696   0.159E-02
   1 F= -.10854344E+04 E0= -.10854344E+04  d E =-.149105E-12  mag=    24.0000
```

```
  FREE ENERGIE OF THE ION-ELECTRON SYSTEM (eV)
  ---------------------------------------------------
  free  energy   TOTEN  =     -1085.43442728 eV

  energy  without entropy=    -1085.43442728  energy(sigma->0) =    -1085.43442728
 POSITION                                       TOTAL-FORCE (eV/Angst)
 -----------------------------------------------------------------------------------
     -2.21164      5.49017     -0.44041         0.001135     -0.000372     -0.003011
    -14.72273      2.74508     -0.44396         0.001069      0.003658     -0.008095
    -10.55237     10.98034     -0.44278         0.005144     -0.000330      0.004472
     -6.38200      8.23525     -0.44159         0.004233     -0.000057      0.002614
    -14.72273      8.23525     -0.44396         0.002695     -0.003754     -0.001700
    -10.55237      5.49017     -0.44278         0.003828      0.000259      0.002390
     -6.38200      2.74508     -0.44159         0.003691      0.000117      0.000773
     -2.21164     10.98034     -0.44041         0.007097      0.000390     -0.000534
    -14.46981      0.00000      0.43568         0.295466     -0.045496      0.542331
    -10.29945      8.23525      0.43686        -0.007600      0.001656     -0.002905
     -6.12908      5.49017      0.43804        -0.003707     -0.000315     -0.002213
     -1.95872      2.74508      0.43923        -0.004927     -0.000202     -0.003906
    -10.29945      2.74508      0.43686        -0.004938     -0.000467     -0.001613
     -6.12908     -0.00000      0.43804        -0.003611     -0.000285     -0.001482
     -1.95872      8.23525      0.43923        -0.004906     -0.000340     -0.003481
    -14.46981      5.49017      0.43568        -0.001696     -0.000053      0.002296
    -10.32429     -0.00000      3.68847         0.000440     -0.001489     -0.001696
     -6.15393     -2.74508      3.68965         0.004750     -0.000095     -0.000835
    -10.15946     10.98034     -3.07384         0.003366     -0.000358      0.000803
     -5.98910      8.23525     -3.07266         0.002954      0.000106      0.003545
     -6.15393      2.74508      3.68965         0.002890     -0.000776      0.001163
    -10.15946      5.49017     -3.07384         0.002321     -0.001321      0.001537
     -5.98910      2.74508     -3.07266         0.013026     -0.000216     -0.008595
    -10.32429      5.49017      3.68847         0.003893     -0.000567     -0.000800
     -6.35716      5.49017     -3.69320         0.083023     -0.041711      0.019429
    -10.69235      8.23525      3.06793        -0.009850      0.003653      0.001363
     -6.52199      5.49017      3.06911        -0.002906      0.000278     -0.002291
    -10.52753      8.23525     -3.69438        -0.005251      0.000411      0.000955
    -10.69235      2.74508      3.06793        -0.001158      0.001038     -0.000684
     -6.52199      0.00000      3.06911        -0.004416      0.000110     -0.000273
    -10.52753     13.72542     -3.69438        -0.004643      0.000115      0.000644
     -6.35716     10.98034     -3.69320        -0.001182      0.000582     -0.002148
    -12.80114      1.38651      1.98552         0.074222     -0.011382      0.056369
     -8.63078     -1.35857      1.98670        -0.003453     -0.004108     -0.000309
     -4.46042      6.87668      1.98788        -0.000176     -0.000597      0.000994
     -8.46595      9.62176     -4.77561         0.001853      0.004062      0.002288
     -8.63078      4.13160      1.98670        -0.000461     -0.000461      0.000541
     -4.46042      1.38651      1.98788        -0.000603     -0.000881      0.001169
     -8.46595      4.13160     -4.77561        -0.005695     -0.006067      0.003125
    -12.80114      6.87668      1.98552         0.006543      0.017998      0.002438
    -12.80114     -1.38651      1.98552         0.277014     -0.342720      0.072854
     -8.63078      6.84874      1.98670        -0.003053      0.006525     -0.000035
     -4.46042      4.10366      1.98788         0.001086     -0.000266      0.002004
     -8.46595      6.84874     -4.77561        -0.008521      0.007483      0.004547
     -8.63078      1.35857      1.98670         0.000865     -0.000921      0.002220
     -4.46042     -1.38651      1.98788         0.000047      0.001496      0.002071
     -8.46595     12.33891     -4.77561         0.003269     -0.003358      0.002975
    -12.80114      4.10366      1.98552         0.000266      0.001710      0.001221
     -3.88031      4.10366     -1.99025        -0.006626     -0.004138     -0.012950
     -8.21550      6.84874      4.77088        -0.001585      0.000165     -0.004086
    -12.22104      9.59382     -1.99261         0.001205     -0.002468     -0.001597
     -8.05067      6.84874     -1.99143        -0.000970      0.000874      0.000464
     -8.21550      1.35857      4.77088        -0.002779     -0.004159     -0.002189
    -12.22104      4.10366     -1.99261         0.000372      0.000455     -0.001365
     -8.05067     12.33891     -1.99143         0.001664      0.001983     -0.000376
     -3.88031      9.59382     -1.99025         0.001407      0.001694     -0.000375
     -3.88031      6.87668     -1.99025         0.000432     -0.005737     -0.003558
     -8.21550     -1.35857      4.77088        -0.004868      0.005483     -0.003636
    -12.22104     12.36685     -1.99261         0.002268     -0.000815     -0.003706
     -8.05067      9.62176     -1.99143        -0.001726      0.001753     -0.002387
     -8.21550      4.13160      4.77088        -0.001640     -0.002313     -0.004021
    -12.22104      6.87668     -1.99261        -0.001611      0.000089     -0.003448
     -8.05067      4.13160     -1.99143         0.002122     -0.007586      0.000803
     -3.88031     12.36685     -1.99025        -0.007714      0.016247     -0.009658
     -8.25831      5.49017     -3.38352         0.014878      0.008030     -0.010269
     -4.08795      2.74508     -3.38234         0.015292     -0.070222      0.046030
     -8.42314      5.49017      3.37879         0.002498     -0.001504      0.007065
     -4.25278      2.74508      3.37997         0.001161      0.000593     -0.000003
     -4.08795      8.23525     -3.38234        -0.002466      0.001577     -0.006211
     -8.42314     -0.00000      3.37879         0.004985      0.001436      0.003489
     -4.25278     -2.74508      3.37997        -0.000130     -0.001222      0.001206
     -8.25831     10.98034     -3.38352        -0.001817     -0.002223     -0.002157
    -13.73479     -0.00919      1.87591        -0.816202      0.509856     -0.730698
     -9.57812      8.23525      1.86577        -0.001182     -0.006826     -0.005020
     -5.40775      5.49017      1.86695        -0.014571     -0.001795     -0.003641
     -9.41329      8.23525     -4.89654        -0.006361     -0.013681     -0.004511
     -9.57812      2.74508      1.86577        -0.015083     -0.001002     -0.004515
     -5.40775      0.00000      1.86695        -0.012553     -0.002596     -0.005769
     -9.41329     13.72542     -4.89654        -0.009608      0.005994     -0.005294
    -13.74848      5.49017      1.86459        -0.021615     -0.014424     -0.008991
     -2.93297      5.49017     -1.86932         0.027199      0.014936      0.023751
     -7.26816     -2.74508      4.89181         0.021970     -0.004858      0.016937
    -11.27370     10.98034     -1.87169         0.007652      0.004509      0.006479
     -7.10333      8.23525     -1.87050         0.015879     -0.000706      0.001536
     -7.26816      2.74508      4.89181         0.019881      0.008546      0.008765
    -11.27370      5.49017     -1.87169         0.015810      0.000835      0.004114
     -7.10333      2.74508     -1.87050         0.003724      0.005170      0.011630
     -2.93297     10.98034     -1.86932         0.018985     -0.006279      0.009719
      0.00000      0.00000      0.00000         0.036354      0.000540      0.014855
    -12.51109      8.23525     -0.00355        -0.001503     -0.007990     -0.015964
     -8.34073      5.49017     -0.00237         0.000414     -0.000326     -0.000792
     -4.17036      2.74508     -0.00118        -0.000343     -0.001195      0.002301
    -12.51109      2.74508     -0.00355        -0.007546     -0.009644      0.004816
     -8.34073      0.00000     -0.00237         0.000694      0.000249     -0.000665
     -4.17036      8.23525     -0.00118         0.000027      0.000656      0.000985
      0.00000      5.49017      0.00000         0.000198     -0.000646      0.000382
 -----------------------------------------------------------------------------------
    total drift:                               -0.006549      0.009788     -0.001009
```

## Frequencies at the wave vectors that the supercell holds, in THz

(0.250, 0.250, 0.500): 1.51 1.59 2.35 2.40 3.22 3.80 4.26 4.38 4.90 5.50 5.73 6.42 6.52 7.36 7.66 8.99 9.59 10.21 10.58 10.79 11.26 11.82 12.06 12.58 12.58 13.11 14.12 14.43 23.54 24.52 24.82 25.70 26.76 28.03 29.34 29.68

(0.500, 0.500, 0.000): 1.53 1.85 1.87 3.05 3.37 3.40 4.45 4.91 5.23 5.56 6.01 6.42 6.91 7.58 7.77 8.20 9.36 9.94 10.28 10.76 10.82 11.61 12.30 12.40 12.86 13.49 14.11 14.22 23.85 24.58 25.02 25.83 26.74 28.18 29.18 29.74

(0.000, 0.500, 0.000): 1.77 2.16 2.42 3.38 3.38 3.92 4.34 4.75 5.42 6.26 6.77 6.95 7.04 7.56 7.65 8.03 8.83 9.46 10.12 10.90 11.07 11.76 12.07 13.06 13.21 13.36 13.54 14.04 23.96 24.51 24.58 26.59 26.59 28.48 29.06 29.37

(0.250, −0.250, 0.500): 1.95 2.21 2.67 3.08 3.62 3.78 4.66 5.05 5.58 5.92 5.92 6.83 7.07 7.48 8.20 8.53 8.78 9.56 9.93 10.93 11.29 11.45 12.36 12.53 13.27 13.34 13.77 13.83 23.94 24.47 24.91 26.15 26.85 28.28 29.12 29.53

Further known sources of error: the form of the fit or interpolation.
